# Thermal expansion and heat capacity: K12Mg4Zn3Sn5F36, polymorph F1

The nominal charges in K12Mg4Zn3Sn5F36 are K +1, Mg +2, Zn +2, Sn +2 and F -1.

Thermal expansion and heat capacity of polymorph F1, from harmonic phonons in the learned potential
Polymorph F1 is an ensemble of orderings. The values are for ordering F1-7 (P1, 60 atoms), ordering F1-1 (P1, 60 atoms), ordering F1-2 (P1, 60 atoms) and ordering F1-10 (P1, 60 atoms), which stand for 52%, 19%, 14% and 7% of its weight at 300 K, each for itself and for any uncalculated orderings that are assigned to it. Its values are their averages with those weights, scaled to add up to one, at every temperature, and a spread is their weighted standard deviation. Each is a periodic ordering, so disorder within a crystal isn't included.
| At 300 K | Value | Error bar | The bar covers | Spread among orderings |
| --- | --- | --- | --- | --- |
| Volume expansion, first order (10⁻⁶/K) | 81.8 | ±7.6 | supercell, mesh and strain; the two theories | 0.8 |
| Volume expansion, quasi-harmonic over volume (10⁻⁶/K) | 89.4 | ±7.8 | the two theories; the fit's range | 1.9 |
| Grüneisen parameter, αBV/Cv | 1.15 | ±0.11 | supercell, mesh and strain; the two theories | 0.02 |
| Cp (J/(K mol of atoms)) | 22.78 | ±0.12 | supercell, mesh and strain; the expansion's bar | 0.02 |
| Vibrational entropy (J/(K mol of atoms)) | 29.27 | ±0.01 | supercell, mesh and strain | 0.03 |
| Static bulk modulus (GPa) | 33.5 | ±0.1 | supercell, mesh and strain | 0.2 |
| Bulk modulus, quasi-harmonic over volume (GPa) | 26.1 | ±0.4 | the fit's range | 0.4 |
| Cp (J/(g K)) | 0.670 | ±0.003 | supercell, mesh and strain; the expansion's bar | 0.001 |
| Debye temperature of the hot limit, from the mean square frequency (K) | 487 | not calculated | nothing | 0 |

Linear expansion of ordering F1-7 at 300 K, to first order (10⁻⁶/K)
| Run | Along a | Along b | Along c | Least principal value | Middle | Greatest |
| --- | --- | --- | --- | --- | --- | --- |
| Main | 19.0 | 19.5 | 39.6 | 8.1 | 24.2 | 50.3 |
| Repeated with other settings | 17.8 | 19.5 | 40.5 | 9.4 | 24.4 | 48.1 |

Against temperature
| T (K) | Volume expansion, first order (10⁻⁶/K) | Volume expansion, quasi-harmonic over volume (10⁻⁶/K) | Cp, first order (J/(g K)) | Bulk modulus, quasi-harmonic over volume (GPa) |
| --- | --- | --- | --- | --- |
| 100 | 57.4 | 62.4 | 0.379 | 28.8 |
| 200 | 75.6 | 82.4 | 0.587 | 27.4 |
| 300 | 81.8 | 89.4 | 0.670 | 26.1 |
| 400 | 84.5 | 92.2 | 0.711 | 24.8 |
| 600 | 86.6 | 92.6 | 0.753 | 22.8 |

Sources of the error bar on the first-order volume expansion of ordering F1-7, added in quadrature
| Source | Arithmetic | Change (10⁻⁶/K) |
| --- | --- | --- |
| supercell, mesh and strain | 81.95 − 82.50 | −0.55 |
| the two theories | 87.69 − 82.50 | 5.19 |

Limits and warnings
Each error bar is the weighted mean of the orderings' own.
No bar covers anharmonicity beyond the quasi-harmonic level or the functional's error.
In ordering F1-7 44% of the rms force at 300 K isn't harmonic, so its values at that temperature and above are rough.
In ordering F1-1 67% of the rms force at 600 K isn't harmonic, so its values at that temperature and above are rough.
For K in ordering F1-1 46% of the rms force isn't harmonic at 300 K, so that element's motion is rough from there.
In ordering F1-2 42% of the rms force at 300 K isn't harmonic, so its values at that temperature and above are rough.
In ordering F1-10 45% of the rms force at 300 K isn't harmonic, so its values at that temperature and above are rough.
No separate long-range electric term is added to the phonons, so the splitting of longitudinal from transverse optical modes is missing at Γ and rough near it.
Values above room temperature assume that the phase survives.

Wall time and hardware
The relaxation and the phonons at rest, under strain and at each volume, with their tests, in the learned potential, for ordering F1-7 (60 atoms in the cell): 508 s on one H100 and 20 CPU cores, both shared with up to five other calculations.
The relaxation and the phonons at rest, under strain and at each volume, with their tests, in the learned potential, for ordering F1-1 (60 atoms in the cell): 537 s on one H100 and 20 CPU cores, both shared with up to five other calculations.
The relaxation and the phonons at rest, under strain and at each volume, with their tests, in the learned potential, for ordering F1-2 (60 atoms in the cell): 517 s on one H100 and 20 CPU cores, both shared with up to five other calculations.
The relaxation and the phonons at rest, under strain and at each volume, with their tests, in the learned potential, for ordering F1-10 (60 atoms in the cell): 554 s on one H100 and 20 CPU cores, both shared with up to five other calculations.
